# A molecule's splitting by DFT for F1-1: Na4SrTe2F2

Its self-consistent runs, the preliminary ones and those for corrections included. Energies and band edges depend on the cutoff and k-points, and different programs and functionals share no zero. A gap that is reported also takes in k-points off these meshes
| Program | Functional | Cutoff (eV) | Cell | Å³/atom | k-points | Energy (eV) | Band edges on its mesh (eV) | Pressure (GPa) | Largest force (eV/Å) |
| --- | --- | --- | --- | --- | --- | --- | --- | --- | --- |
| Our DFT code | r2scan | 500 | Na8Sr2Te4F4 | 21.994 | 12 | −50264.17705 | 5.5320 8.6389 | 0.707 | 0.0120 |
| Our DFT code | r2scan | 500 | Na8Sr2Te4F4 | 22.420 | 12 | −50264.19416 | 5.3607 8.3587 | −0.001 | 0.0089 |
| Our DFT code | r2scan | 500 | Na8Sr2Te4F4 | 22.420 | 34 | −50264.19517 | 5.3605 8.3586 | −0.002 | 0.0089 |
| Our DFT code | r2scan | 500 | Na24F12Te12Sr6 | 55.642 | 2 | −150786.48271 | −0.5146 2.1650 | −0.118 | 0.3650 |
| Our DFT code | r2scan | 500 | Na24F12Te12Sr6 | 55.642 | 2 | −150786.50588 | −0.5142 2.1655 | −0.133 | 0.3694 |
| Our DFT code | r2scan | 500 | O1H2 | 650.000 | 1 | −600.36901 | −7.5530 −0.3188 | −0.000 | 0.0027 |
| Our DFT code | r2scan | 500 | Na24F12Te12Sr6O1H2 | 52.714 | 2 | −151386.84959 | −0.4818 2.2147 | −0.113 | 0.4520 |
| Our DFT code | r2scan | 500 | Na24F12Te12Sr6O1H2 | 52.714 | 2 | −151386.76819 | −0.4573 2.2498 | −0.129 | 0.3171 |
| Our DFT code | r2scan | 500 | Na24F12Te12Sr6O1H2 | 52.714 | 2 | −151386.78452 | −0.4488 2.2218 | −0.127 | 0.4756 |
| Our DFT code | r2scan | 500 | Na24F12Te12Sr6O1H2 | 52.714 | 2 | −151386.72237 | −0.4747 2.2445 | −0.107 | 0.3543 |
| Our DFT code | r2scan | 500 | Na24F12Te12Sr6O1H2 | 52.714 | 2 | −151386.84953 | −0.4792 2.2098 | −0.106 | 0.4594 |
| Our DFT code | r2scan | 500 | Na24F12Te12Sr6O1H2 | 52.714 | 2 | −151386.84854 | −0.4817 2.2046 | −0.105 | 0.4621 |
| Our DFT code | r2scan | 500 | Na24F12Te12Sr6O1H2 | 52.714 | 2 | −151386.83807 | −0.4810 2.2034 | −0.082 | 0.4623 |
| Our DFT code | r2scan | 500 | Na24F12Te12Sr6O1H2 | 52.714 | 2 | −151386.96001 | −0.3984 2.2886 | −0.141 | 0.3697 |
| Our DFT code | r2scan | 500 | Na24F12Te12Sr6O1H2 | 52.714 | 2 | −151387.04424 | −0.2763 2.2757 | −0.172 | 0.3663 |
| Our DFT code | r2scan | 500 | Na24F12Te12Sr6O1H2 | 52.714 | 2 | −151387.21290 | −0.2069 2.1801 | −0.205 | 0.3651 |
| Our DFT code | r2scan | 500 | Na24F12Te12Sr6O1H2 | 52.714 | 2 | −151387.38365 | −0.2427 2.2556 | −0.171 | 0.3668 |
| Our DFT code | r2scan | 500 | Na24F12Te12Sr6O1H2 | 52.714 | 2 | −151387.46737 | −0.3278 2.3169 | −0.149 | 0.3694 |
| Our DFT code | r2scan | 500 | Na24F12Te12Sr6O1H2 | 52.714 | 2 | −151387.52070 | −0.3955 2.3139 | −0.136 | 0.3701 |
| Our DFT code | r2scan | 500 | Na24F12Te12Sr6O1H2 | 52.714 | 2 | −151387.55058 | −0.3885 2.3225 | −0.140 | 0.3696 |
| Our DFT code | r2scan | 500 | Na24F12Te12Sr6O1H2 | 52.714 | 2 | −151387.61636 | −0.3801 2.3344 | −0.134 | 0.3691 |
| Our DFT code | r2scan | 500 | Na24F12Te12Sr6O1H2 | 52.714 | 2 | −151387.67358 | −0.3790 2.3344 | −0.127 | 0.3678 |
| Our DFT code | r2scan | 500 | Na24F12Te12Sr6O1H2 | 52.714 | 2 | −151387.59873 | −0.3996 2.3215 | −0.119 | 0.3679 |
| Our DFT code | r2scan | 500 | Na24F12Te12Sr6O1H2 | 52.714 | 2 | −151387.53772 | −0.3919 2.3232 | −0.111 | 0.3683 |
| Our DFT code | r2scan | 500 | Na24F12Te12Sr6O1H2 | 52.714 | 2 | −151387.54860 | −0.3774 2.3232 | −0.115 | 0.3685 |
| Our DFT code | r2scan | 500 | Na24F12Te12Sr6O1H2 | 52.714 | 2 | −151387.63006 | −0.3715 2.3156 | −0.126 | 0.3703 |
| Our DFT code | r2scan | 500 | Na24F12Te12Sr6O1H2 | 52.714 | 2 | −151387.65935 | −0.3673 2.3167 | −0.129 | 0.3798 |
| Our DFT code | r2scan | 500 | Na24F12Te12Sr6O1H2 | 52.714 | 2 | −151387.64879 | −0.3696 2.3132 | −0.135 | 0.3817 |
| Our DFT code | r2scan | 500 | Na24F12Te12Sr6O1H2 | 52.714 | 2 | −151387.63819 | −0.3740 2.3118 | −0.118 | 0.3797 |
| Our DFT code | r2scan | 500 | Na24F12Te12Sr6O1H2 | 52.714 | 2 | −151387.57921 | −0.3941 2.3000 | −0.120 | 0.5246 |
| Our DFT code | r2scan | 500 | Na24F12Te12Sr6O1H2 | 52.714 | 2 | −151387.35889 | −0.4016 2.2909 | −0.133 | 1.2501 |
| Our DFT code | r2scan | 500 | Na24F12Te12Sr6O1H2 | 52.714 | 2 | −151386.89293 | −0.4686 2.2356 | −0.133 | 0.4416 |
| Our DFT code | r2scan | 500 | Na24F12Te12Sr6O1H2 | 52.714 | 2 | −151386.84640 | −0.4831 2.2112 | −0.106 | 0.4538 |
| Our DFT code | r2scan | 500 | Na24F12Te12Sr6O1H2 | 52.714 | 2 | −151386.84059 | −0.4875 2.2022 | −0.094 | 0.4558 |
| Our DFT code | r2scan | 500 | Na24F12Te12Sr6O1H2 | 52.714 | 2 | −151386.84283 | −0.4840 2.1995 | −0.098 | 0.4556 |
| Our DFT code | r2scan | 500 | Na24F12Te12Sr6O1H2 | 52.714 | 2 | −151386.84084 | −0.4882 2.1951 | −0.093 | 0.4656 |
| Our DFT code | r2scan | 500 | Na24F12Te12Sr6O1H2 | 52.714 | 2 | −151386.83703 | −0.4861 2.1957 | −0.092 | 0.4588 |
| Our DFT code | r2scan | 500 | Na24F12Te12Sr6O1H2 | 52.714 | 2 | −151386.83003 | −0.4900 2.1916 | −0.089 | 0.4622 |
| Our DFT code | r2scan | 500 | Na24F12Te12Sr6O1H2 | 52.714 | 2 | −151386.81545 | −0.4902 2.1895 | −0.078 | 0.4576 |
| Our DFT code | r2scan | 500 | Na24F12Te12Sr6O1H2 | 52.714 | 2 | −151386.81309 | −0.4916 2.1869 | −0.086 | 0.4562 |
| Our DFT code | r2scan | 500 | Na24F12Te12Sr6O1H2 | 52.714 | 2 | −151386.80743 | −0.4939 2.1848 | −0.086 | 0.4528 |
| Our DFT code | r2scan | 500 | Na24F12Te12Sr6O1H2 | 52.714 | 2 | −151386.79723 | −0.5022 2.1773 | −0.083 | 0.4515 |
| Our DFT code | r2scan | 500 | Na24F12Te12Sr6O1H2 | 52.714 | 2 | −151386.79664 | −0.4996 2.1788 | −0.086 | 0.4497 |
| Our DFT code | r2scan | 500 | Na24F12Te12Sr6O1H2 | 52.714 | 2 | −151386.79145 | −0.4989 2.1788 | −0.085 | 0.4462 |
| Our DFT code | r2scan | 500 | Na24F12Te12Sr6O1H2 | 52.714 | 2 | −151386.78608 | −0.4991 2.1776 | −0.084 | 0.4450 |
| Our DFT code | r2scan | 500 | Na24F12Te12Sr6O1H2 | 52.714 | 2 | −151386.77560 | −0.5004 2.1759 | −0.084 | 0.4432 |
| Our DFT code | r2scan | 500 | Na24F12Te12Sr6O1H2 | 52.714 | 2 | −151386.75470 | −0.4998 2.1742 | −0.088 | 0.4402 |
| Our DFT code | r2scan | 500 | Na24F12Te12Sr6O1H2 | 52.714 | 2 | −151386.74923 | −0.4942 2.1775 | −0.074 | 0.4401 |
| Our DFT code | r2scan | 500 | Na24F12Te12Sr6O1H2 | 52.714 | 2 | −151386.73901 | −0.4931 2.1765 | −0.085 | 0.4368 |
| Our DFT code | r2scan | 500 | Na24F12Te12Sr6O1H2 | 52.714 | 2 | −151386.70997 | −0.4875 2.1752 | −0.098 | 0.4278 |
| Our DFT code | r2scan | 500 | Na24F12Te12Sr6O1H2 | 52.714 | 2 | −151386.70666 | −0.4867 2.1778 | −0.097 | 0.4684 |
| Our DFT code | r2scan | 500 | Na24F12Te12Sr6O1H2 | 52.714 | 2 | −151386.70143 | −0.4837 2.1794 | −0.091 | 0.4267 |
| Our DFT code | r2scan | 500 | Na24F12Te12Sr6O1H2 | 52.714 | 2 | −151386.69449 | −0.4755 2.1811 | −0.092 | 0.4231 |
| Our DFT code | r2scan | 500 | Na24F12Te12Sr6O1H2 | 52.714 | 2 | −151386.68027 | −0.4729 2.1825 | −0.097 | 0.4210 |
| Our DFT code | r2scan | 500 | Na24F12Te12Sr6O1H2 | 52.714 | 2 | −151386.65965 | −0.4589 2.1868 | −0.103 | 0.4148 |
| Our DFT code | r2scan | 500 | Na24F12Te12Sr6O1H2 | 52.714 | 2 | −151386.78741 | −0.4517 2.2138 | −0.125 | 0.4800 |
| Our DFT code | r2scan | 500 | Na24F12Te12Sr6O1H2 | 52.714 | 2 | −151386.78396 | −0.4505 2.2100 | −0.106 | 0.4839 |
| Our DFT code | r2scan | 500 | Na24F12Te12Sr6O1H2 | 52.714 | 2 | −151387.02071 | −0.4674 2.2362 | −0.143 | 0.3699 |
| Our DFT code | r2scan | 500 | Na24F12Te12Sr6O1H2 | 52.714 | 2 | −151387.07216 | −0.4660 2.2356 | −0.166 | 0.3718 |
| Our DFT code | r2scan | 500 | Na24F12Te12Sr6O1H2 | 52.714 | 2 | −151387.13697 | −0.4639 2.2428 | −0.169 | 0.3720 |
| Our DFT code | r2scan | 500 | Na24F12Te12Sr6O1H2 | 52.714 | 2 | −151387.21761 | −0.4584 2.2541 | −0.169 | 0.3719 |
| Our DFT code | r2scan | 500 | Na24F12Te12Sr6O1H2 | 52.714 | 2 | −151387.31410 | −0.4428 2.2737 | −0.167 | 0.3716 |
| Our DFT code | r2scan | 500 | Na24F12Te12Sr6O1H2 | 52.714 | 2 | −151387.42309 | −0.4250 2.2944 | −0.157 | 0.3709 |
| Our DFT code | r2scan | 500 | Na24F12Te12Sr6O1H2 | 52.714 | 2 | −151387.50349 | −0.4209 2.3037 | −0.131 | 0.3700 |
| Our DFT code | r2scan | 500 | Na24F12Te12Sr6O1H2 | 52.714 | 2 | −151387.51572 | −0.4181 2.3057 | −0.122 | 0.3697 |
| Our DFT code | r2scan | 500 | Na24F12Te12Sr6O1H2 | 52.714 | 2 | −151387.50776 | −0.3997 2.3173 | −0.116 | 0.3694 |
| Our DFT code | r2scan | 500 | Na24F12Te12Sr6O1H2 | 52.714 | 2 | −151387.52115 | −0.3837 2.3230 | −0.119 | 0.3691 |
| Our DFT code | r2scan | 500 | Na24F12Te12Sr6O1H2 | 52.714 | 2 | −151387.56064 | −0.3777 2.3187 | −0.129 | 0.3691 |
| Our DFT code | r2scan | 500 | Na24F12Te12Sr6O1H2 | 52.714 | 2 | −151387.60457 | −0.3662 2.3201 | −0.134 | 0.3687 |
| Our DFT code | r2scan | 500 | Na24F12Te12Sr6O1H2 | 52.714 | 2 | −151387.64923 | −0.3629 2.3215 | −0.130 | 0.3696 |
| Our DFT code | r2scan | 500 | Na24F12Te12Sr6O1H2 | 52.714 | 2 | −151387.65927 | −0.3628 2.3226 | −0.126 | 0.3739 |
| Our DFT code | r2scan | 500 | Na24F12Te12Sr6O1H2 | 52.714 | 2 | −151387.65209 | −0.3659 2.3187 | −0.132 | 0.3717 |
| Our DFT code | r2scan | 500 | Na24F12Te12Sr6O1H2 | 52.714 | 2 | −151387.62757 | −0.3624 2.3157 | −0.127 | 0.3721 |
| Our DFT code | r2scan | 500 | Na24F12Te12Sr6O1H2 | 52.714 | 2 | −151387.57191 | −0.3671 2.3141 | −0.111 | 0.3869 |
| Our DFT code | r2scan | 500 | Na24F12Te12Sr6O1H2 | 52.714 | 2 | −151387.26348 | −0.3745 2.3044 | −0.152 | 1.5410 |
| Our DFT code | r2scan | 500 | Na24F12Te12Sr6O1H2 | 52.714 | 2 | −151386.81508 | −0.4374 2.2422 | −0.147 | 0.4640 |
| Our DFT code | r2scan | 500 | Na24F12Te12Sr6O1H2 | 52.714 | 2 | −151386.78186 | −0.4502 2.2164 | −0.114 | 0.4794 |
| Our DFT code | r2scan | 500 | Na24F12Te12Sr6O1H2 | 52.714 | 2 | −151386.78069 | −0.4558 2.2056 | −0.108 | 0.4803 |
| Our DFT code | r2scan | 500 | Na24F12Te12Sr6O1H2 | 52.714 | 2 | −151386.78348 | −0.4456 2.2016 | −0.115 | 0.4756 |
| Our DFT code | r2scan | 500 | Na24F12Te12Sr6O1H2 | 52.714 | 2 | −151386.78470 | −0.4522 2.1955 | −0.113 | 0.4831 |
| Our DFT code | r2scan | 500 | Na24F12Te12Sr6O1H2 | 52.714 | 2 | −151386.78433 | −0.4551 2.1985 | −0.111 | 0.4844 |
| Our DFT code | r2scan | 500 | Na24F12Te12Sr6O1H2 | 52.714 | 2 | −151386.77582 | −0.4519 2.1899 | −0.110 | 0.4780 |
| Our DFT code | r2scan | 500 | Na24F12Te12Sr6O1H2 | 52.714 | 2 | −151386.77187 | −0.4435 2.2485 | −0.126 | 0.3177 |
| Our DFT code | r2scan | 500 | Na24F12Te12Sr6O1H2 | 52.714 | 2 | −151386.77201 | −0.4419 2.2484 | −0.121 | 0.3175 |
| Our DFT code | r2scan | 500 | Na24F12Te12Sr6O1H2 | 52.714 | 2 | −151386.77171 | −0.4402 2.2430 | −0.104 | 0.3368 |
| Our DFT code | r2scan | 500 | Na24F12Te12Sr6O1H2 | 52.714 | 2 | −151386.78660 | −0.4536 2.2384 | −0.099 | 0.3626 |
| Our DFT code | r2scan | 500 | Na24F12Te12Sr6O1H2 | 52.714 | 2 | −151386.83825 | −0.4539 2.2376 | −0.097 | 0.4317 |
| Our DFT code | r2scan | 500 | Na24F12Te12Sr6O1H2 | 52.714 | 2 | −151386.88413 | −0.4542 2.2374 | −0.096 | 0.4659 |
| Our DFT code | r2scan | 500 | Na24F12Te12Sr6O1H2 | 52.714 | 2 | −151386.89689 | −0.4550 2.2439 | −0.090 | 0.4810 |
| Our DFT code | r2scan | 500 | Na24F12Te12Sr6O1H2 | 52.714 | 2 | −151386.72727 | −0.4600 2.2418 | −0.109 | 0.3489 |
| Our DFT code | r2scan | 500 | Na24F12Te12Sr6O1H2 | 52.714 | 2 | −151386.73141 | −0.4562 2.2296 | −0.096 | 0.3569 |
| Our DFT code | r2scan | 500 | Na24F12Te12Sr6O1H2 | 52.714 | 2 | −151386.73280 | −0.4659 2.2260 | −0.093 | 0.3667 |
| Our DFT code | r2scan | 500 | Na24F12Te12Sr6O1H2 | 52.714 | 2 | −151386.78436 | −0.4594 2.2238 | −0.083 | 0.4083 |
| Our DFT code | r2scan | 500 | Na24F12Te12Sr6O1H2 | 52.714 | 2 | −151386.84459 | −0.4571 2.2379 | −0.082 | 0.4611 |
| Our DFT code | r2scan | 500 | Na24F12Te12Sr6O1H2 | 52.714 | 2 | −151386.88694 | −0.4558 2.2381 | −0.092 | 0.4817 |
| Our DFT code | r2scan | 500 | Na24F12Te12Sr6O1H2 | 52.714 | 2 | −151386.89718 | −0.4551 2.2443 | −0.090 | 0.4822 |
| Our DFT code | r2scan | 500 | Na24F12Te12Sr6O1H2 | 52.714 | 2 | −151387.69454 | −0.5007 2.2283 | −0.142 | 0.3700 |
| Our DFT code | r2scan | 500 | Na24F12Te12Sr6O1H2 | 52.714 | 2 | −151387.59907 | −0.4562 2.2364 | −0.141 | 0.3686 |
| Our DFT code | r2scan | 500 | Na24F12Te12Sr6O1H2 | 52.714 | 2 | −151387.65866 | −0.3628 2.3226 | −0.126 | 0.3739 |
| Our DFT code | r2scan | 500 | Na24F12Te12Sr6O1H2 | 52.714 | 2 | −151387.66025 | −0.3673 2.3171 | −0.128 | 0.3793 |
| Our DFT code | r2scan | 500 | Na24F12Te12Sr6O1H2 | 52.714 | 2 | −151387.67501 | −0.3833 2.3327 | −0.121 | 0.3685 |
| Our DFT code | r2scan | 500 | Na24F12Te12Sr6O1H2 | 52.714 | 2 | −151387.70646 | −0.5032 2.2323 | −0.142 | 0.3701 |
| Our DFT code | r2scan | 500 | Na24F12Te12Sr6O1H2 | 52.714 | 2 | −151387.69051 | −0.4097 2.3197 | −0.118 | 0.3674 |
| Our DFT code | r2scan | 500 | Na24F12Te12Sr6O1H2 | 52.714 | 2 | −151387.67405 | −0.3943 2.3063 | −0.126 | 0.3786 |
